# Thermal expansion and heat capacity: TiMn2Se4O2, polymorph S15

The nominal charges in TiMn2Se4O2 are Ti +4, Mn +4, Se -2 and O -2.

Thermal expansion and heat capacity of polymorph S15, from harmonic phonons in the learned potential
| At 300 K | Value | Error bar | The bar covers |
| --- | --- | --- | --- |
| Volume expansion, first order (10⁻⁶/K) | 13.3 | ±12.6 | supercell, mesh and strain; the two theories |
| Volume expansion, quasi-harmonic over volume (10⁻⁶/K) | 24.2 | ±11.6 | the two theories; the fit's range |
| Grüneisen parameter, αBV/Cv | 0.36 | ±0.34 | supercell, mesh and strain; the two theories |
| Cp (J/(K mol of atoms)) | 22.54 | ±0.30 | supercell, mesh and strain; the expansion's bar |
| Vibrational entropy (J/(K mol of atoms)) | 31.84 | ±0.01 | supercell, mesh and strain |
| Static bulk modulus (GPa) | 53.5 | ±0.3 | supercell, mesh and strain |
| Bulk modulus, quasi-harmonic over volume (GPa) | 40.6 | ±3.6 | the fit's range |
| Cp (J/(g K)) | 0.401 | ±0.005 | supercell, mesh and strain; the expansion's bar |
| Debye temperature of the hot limit, from the mean square frequency (K) | 523 | not calculated | nothing |

Linear expansion of S15 at 300 K, to first order (10⁻⁶/K)
| Run | Along a | Along b | Along c | Least principal value | Middle | Greatest |
| --- | --- | --- | --- | --- | --- | --- |
| Main | 3.7 | 35.2 | −27.7 | −28.3 | 3.5 | 38.1 |
| Repeated with other settings | 2.8 | 22.8 | −4.1 | −6.7 | 3.8 | 22.8 |

Against temperature
| T (K) | Volume expansion, first order (10⁻⁶/K) | Volume expansion, quasi-harmonic over volume (10⁻⁶/K) | Cp, first order (J/(g K)) | Bulk modulus, quasi-harmonic over volume (GPa) |
| --- | --- | --- | --- | --- |
| 100 | 5.5 | 8.3 | 0.255 | 48.8 |
| 200 | 11.5 | 17.6 | 0.359 | 44.8 |
| 300 | 13.3 | 24.2 | 0.401 | 40.6 |
| 400 | 14.2 | 31.6 | 0.423 | 36.1 |
| 600 | 14.8 | 57.2 | 0.445 | 26.8 |

Sources of the error bar on the first-order volume expansion of S15, added in quadrature
| Source | Arithmetic | Change (10⁻⁶/K) |
| --- | --- | --- |
| supercell, mesh and strain | 19.86 − 13.34 | 6.52 |
| the two theories | 24.18 − 13.34 | 10.84 |

Limits and warnings
No bar covers anharmonicity beyond the quasi-harmonic level or the functional's error.
Even at 100 K the two routes give 5.5 and 8.3 × 10⁻⁶/K for S15, so their difference may be partly numerical.
The potential has no spins, so magnetic order, its heat capacity and its coupling to the lattice are left out.
In S15 47% of the rms force at 600 K isn't harmonic, so its values at that temperature and above are rough.
No separate long-range electric term is added to the phonons, so the splitting of longitudinal from transverse optical modes is missing at Γ and rough near it.
Values above room temperature assume that the phase survives. The electrons' heat capacity is left out.

Wall time and hardware
The relaxation and the phonons at rest, under strain and at each volume, with their tests, in the learned potential, for S15 (18 atoms in the cell): 92 s on one H100 and 20 CPU cores, both shared with up to five other calculations.
